# Thermal expansion and heat capacity: TlPd2Cl5, polymorph S10

The nominal charges in TlPd2Cl5 are Tl +1, Pd +2 and Cl -1.

The phonons here are calculated in the learned interatomic potential that was used for the structure search.

## Polymorph S10

The structure (P-1, 16 atoms) was taken from DFT and relaxed again in the learned potential, since phonons need a structure at rest in the forces that are used. Its volume went from 24.441 to 24.437 Å³ per atom, a change of 0.0%, and the furthest that an atom moved within the cell was 0.076 Å. The conventional cell is then a = 7.652, b = 7.689 and c = 8.113 Å, with α = 98.3°, β = 104.2° and γ = 117.7°.

The force constants come from moving each of the 16 atoms of the primitive cell by ±0.02 Å along three axes, in a supercell of 1568 atoms whose shortest repeat is 36.1 Å. On a mesh of 10×10×10 wave vectors, which avoids Γ, the frequencies reach 11.06 THz and average 5.14 THz. The lowest is 0.10 THz, so none is imaginary.

The harmonic modes give the following.

| T (K) | Heat capacity at a fixed cell (J/(K mol of atoms)) | Vibrational entropy (J/(K mol of atoms)) |
| --- | --- | --- |
| 50 | 9.43 | 7.65 |
| 100 | 15.63 | 16.28 |
| 150 | 19.23 | 23.36 |
| 200 | 21.24 | 29.20 |
| 250 | 22.40 | 34.07 |
| 300 | 23.10 | 38.22 |
| 350 | 23.55 | 41.82 |
| 400 | 23.86 | 44.99 |
| 450 | 24.08 | 47.81 |
| 500 | 24.24 | 50.36 |
| 600 | 24.45 | 54.80 |
| 700 | 24.58 | 58.57 |
| 800 | 24.66 | 61.86 |
| 900 | 24.72 | 64.77 |
| 1000 | 24.76 | 67.38 |

As a test, six supercells were drawn from the harmonic phonons' own distribution of displacements, with zero-point motion. This is the rms force that the harmonic constants miss in them, as a share of the whole, at the first of 100, 300 and 600 K where it passes 40%. The test's supercell is smaller than the phonons', and has harmonic constants of its own. A large share need not shift an element's mean frequency much.

| T (K) | All atoms of S10 | Cl | Pd | Tl |
| --- | --- | --- | --- | --- |
| 300 | 26% | 27% | 21% | 51% |

Polymorph S10's thermal expansion couldn't be calculated. To first order, warming to 300 K would strain it by −0.3% in the mean and 4.3% along one direction, and that theory is used only up to 1.7% and 3%. For Tl in S10 51% of the rms force isn't harmonic at 300 K, so that element's motion is rough from there. No separate long-range electric term is added to the phonons, so the splitting of longitudinal from transverse optical modes is missing at Γ and rough near it. Values above room temperature assume that the phase survives.
